# A search for surface states for S16: KGdAl8O14

Its self-consistent runs, the preliminary ones and those for corrections included. Energies and band edges depend on the cutoff and k-points, and different programs and functionals share no zero. A gap that is reported also takes in k-points off these meshes
| Program | Functional | Cutoff (eV) | Cell | Å³/atom | k-points | Energy (eV) | Band edges on its mesh (eV) | Pressure (GPa) | Largest force (eV/Å) |
| --- | --- | --- | --- | --- | --- | --- | --- | --- | --- |
| Our DFT code | r2scan+rvv10 (spin) | 500 | K1Gd1Al8O14 | 9.648 | 20 | −23203.15132 | 8.4912 12.1798 | 0.264 | 0.0424 |
| Our DFT code | r2scan+rvv10 (spin) | 500 | K1Gd1Al8O14 | 9.648 | 64 | −23203.15137 | 8.4912 12.1793 | 0.264 | 0.0424 |
| Our DFT code | r2scan+rvv10 (spin) | 500 | K1Gd1Al8O14 | 9.648 | 64 | −23203.15137 | 8.4912 12.1793 |  |  |
| Our DFT code | r2scan+rvv10 (spin) | 500 | K3Gd3O42Al24 | 15.356 | 10 | −69602.07543 | 4.0131 6.4218 | −1.183 | 3.6001 |
| Our DFT code | r2scan+rvv10 (spin) | 500 | K1Gd1Al8O14 | 9.648 | 24 | −23203.15122 | 8.4912 12.1793 | 0.264 | 0.0424 |
| Our DFT code | r2scan+rvv10 (spin) | 500 | K2Gd2O28Al16 | 18.210 | 5 | −46400.54531 | 2.3545 5.5614 | −0.837 | 0.3468 |
| Our DFT code | r2scan+rvv10 (spin) | 500 | K2Gd2O28Al16 | 18.210 | 10 | −46400.55001 | 2.4172 5.5611 | −0.837 | 0.3466 |
| Our DFT code | r2scan+rvv10 (spin) | 500 | Al16O28K2Gd2 | 19.315 | 5 | −46397.02342 | 0.8349 3.9146 | −0.976 | 0.0180 |
| Our DFT code | r2scan+rvv10 (spin) | 500 | Al16O28K2Gd2 | 19.315 | 10 | −46397.02689 | 0.8348 3.9111 | −0.976 | 0.0186 |
| Our DFT code | r2scan+rvv10 (spin) | 500 | Al24O42Gd3K3 | 18.807 | 7 | −69593.20747 |  | −1.318 | 5.9725 |
| Our DFT code | r2scan+rvv10 (spin) | 500 | K1Gd1Al8O14 | 9.648 | 27 | −23203.15127 | 8.4650 12.1792 | 0.264 | 0.0424 |
| Our DFT code | r2scan+rvv10 (spin) | 500 | Al24O42Gd3K3 | 18.807 | 31 | −69593.20845 |  | −1.318 | 5.9739 |
| Our DFT code | r2scan+rvv10 (spin) | 500 | K1Gd1Al8O14 | 9.648 | 337 | −23203.15138 | 8.4912 12.1792 | 0.264 | 0.0424 |
| Our DFT code | r2scan+rvv10 (spin) | 500 | K3Gd3O42Al24 | 15.356 | 5 | −69603.70186 | 3.6218 6.9757 | −0.611 | 0.0881 |
| Our DFT code | r2scan+rvv10 (spin) | 500 | K3Gd3O42Al24 | 15.356 | 10 | −69603.70862 | 3.6842 6.9754 | −0.612 | 0.0880 |
| Our DFT code | r2scan+rvv10 (spin) | 500 | K1Gd1Al8O14 | 9.648 | 17 | −23203.15122 | 8.4913 12.1802 | 0.264 | 0.0424 |
